# Tests for magnetic moments: Sr5Ti9Hg3PbO27

The nominal charges in Sr5Ti9Hg3PbO27 are Sr +2, Ti +4, Hg +2, Pb +2 and O -2.

Our DFT code, spin-polarised r²SCAN, polymorph F1 (state F1-1), seeded moments: parallel (some lines and columns)
Crystal: 45 atoms, lattice volume = 529.133 Å³
Starting moments: Σ|m| = 45 μB on 45 of 45 sites
SCF iter   1: F=-108992.066281 eV  dr2=1.64e2  M=4.672 μB ∫|m|=9.036 μB
SCF iter   2: F=-109099.235457 eV  dr2=4.70e1  M=1.333 μB ∫|m|=5.192 μB
SCF iter  11: F=-109130.309207 eV  dr2=5.42e-3  M=0.000 μB ∫|m|=0.253 μB
SCF iter  20: F=-109130.313951 eV  dr2=7.24e-10  M=0.000 μB ∫|m|=0.000 μB
SCF converged after 20 iterations
Magnetization: 0.0000 μB (197.0000 up, 197.0000 down)
Absolute magnetization: 0.0000 μB (∫|ρ↑−ρ↓|, with the PAW one-centre terms)
E sigma→0 (E₀):  -109130.313951 eV

Our DFT code, spin-polarised r²SCAN, polymorph F1 (state F1-1), seeded moments: opposed 1 (some lines and columns)
Crystal: 45 atoms, lattice volume = 529.133 Å³
Starting moments: Σ|m| = 45 μB on 45 of 45 sites
SCF iter   1: F=-109001.417078 eV  dr2=1.53e2  M=2.856 μB ∫|m|=12.051 μB
SCF iter   2: F=-109102.652681 eV  dr2=4.28e1  M=0.481 μB ∫|m|=7.791 μB
SCF iter  11: F=-109130.300351 eV  dr2=1.95e-2  M=0.000 μB ∫|m|=0.140 μB
SCF iter  21: F=-109130.313951 eV  dr2=7.69e-10  M=0.000 μB ∫|m|=0.000 μB
SCF converged after 21 iterations
Magnetization: 0.0000 μB (197.0000 up, 197.0000 down)
Absolute magnetization: 0.0000 μB (∫|ρ↑−ρ↓|, with the PAW one-centre terms)
E sigma→0 (E₀):  -109130.313951 eV

Our DFT code, spin-polarised r²SCAN, polymorph F1 (state F1-1), seeded moments: opposed 2 (some lines and columns)
Crystal: 45 atoms, lattice volume = 529.133 Å³
Starting moments: Σ|m| = 45 μB on 45 of 45 sites
SCF iter   1: F=-109004.473989 eV  dr2=1.50e2  M=2.580 μB ∫|m|=11.502 μB
SCF iter   2: F=-109100.810776 eV  dr2=4.47e1  M=0.667 μB ∫|m|=7.651 μB
SCF iter  11: F=-109130.305038 eV  dr2=1.15e-2  M=0.000 μB ∫|m|=0.212 μB
SCF iter  21: F=-109130.313951 eV  dr2=2.69e-10  M=0.000 μB ∫|m|=0.000 μB
SCF converged after 21 iterations
Magnetization: 0.0000 μB (197.0000 up, 197.0000 down)
Absolute magnetization: 0.0001 μB (∫|ρ↑−ρ↓|, with the PAW one-centre terms)
E sigma→0 (E₀):  -109130.313951 eV

Our DFT code, spin-polarised r²SCAN, polymorph F2 (state F2-1), seeded moments: parallel (some lines and columns)
Crystal: 45 atoms, lattice volume = 530.470 Å³
Starting moments: Σ|m| = 45 μB on 45 of 45 sites
SCF iter   1: F=-109089.430773 eV  dr2=6.08e1  M=2.000 μB ∫|m|=6.830 μB
SCF iter   2: F=-109113.542258 eV  dr2=2.92e1  M=0.461 μB ∫|m|=4.732 μB
SCF iter  11: F=-109130.169961 eV  dr2=2.86e-4  M=0.000 μB ∫|m|=0.298 μB
SCF iter  20: F=-109130.171641 eV  dr2=5.47e-11  M=0.000 μB ∫|m|=0.000 μB
SCF converged after 20 iterations
Magnetization: 0.0000 μB (197.0000 up, 197.0000 down)
Absolute magnetization: 0.0000 μB (∫|ρ↑−ρ↓|, with the PAW one-centre terms)
E sigma→0 (E₀):  -109130.171641 eV

Our DFT code, spin-polarised r²SCAN, polymorph F2 (state F2-1), seeded moments: opposed 1 (some lines and columns)
Crystal: 45 atoms, lattice volume = 530.470 Å³
Starting moments: Σ|m| = 45 μB on 45 of 45 sites
SCF iter   1: F=-109094.036158 eV  dr2=5.45e1  M=0.002 μB ∫|m|=10.207 μB
SCF iter   2: F=-109118.900667 eV  dr2=2.09e1  M=0.000 μB ∫|m|=7.548 μB
SCF iter  11: F=-109130.169807 eV  dr2=3.73e-5  M=0.000 μB ∫|m|=0.261 μB
SCF iter  20: F=-109130.171641 eV  dr2=2.20e-11  M=0.000 μB ∫|m|=0.000 μB
SCF converged after 20 iterations
Magnetization: 0.0000 μB (197.0000 up, 197.0000 down)
Absolute magnetization: 0.0000 μB (∫|ρ↑−ρ↓|, with the PAW one-centre terms)
E sigma→0 (E₀):  -109130.171641 eV

Our DFT code, spin-polarised r²SCAN, polymorph F2 (state F2-1), seeded moments: opposed 2 (some lines and columns)
Crystal: 45 atoms, lattice volume = 530.470 Å³
Starting moments: Σ|m| = 45 μB on 45 of 45 sites
SCF iter   1: F=-109094.117424 eV  dr2=5.45e1  M=-0.744 μB ∫|m|=9.407 μB
SCF iter   2: F=-109114.018823 eV  dr2=2.79e1  M=-0.000 μB ∫|m|=7.082 μB
SCF iter  11: F=-109130.169695 eV  dr2=4.61e-5  M=0.000 μB ∫|m|=0.271 μB
SCF iter  20: F=-109130.171641 eV  dr2=2.68e-11  M=0.000 μB ∫|m|=0.000 μB
SCF converged after 20 iterations
Magnetization: 0.0000 μB (197.0000 up, 197.0000 down)
Absolute magnetization: 0.0001 μB (∫|ρ↑−ρ↓|, with the PAW one-centre terms)
E sigma→0 (E₀):  -109130.171641 eV
